# A search for the whole electrode reaction for F1-1: NaCuAgAuO2

Its self-consistent runs, the preliminary ones and those for corrections included. Energies and band edges depend on the cutoff and k-points, and different programs and functionals share no zero
| Program | Functional | Cutoff (eV) | Cell | Å³/atom | k-points | Energy (eV) | Pressure (GPa) | Largest force (eV/Å) |
| --- | --- | --- | --- | --- | --- | --- | --- | --- |
| VASP | r2scan+rvv10 (spin) | 500 | Ag1Au1 | 17.604 | 24 | −68.32530 |  | 0.0000 |
| VASP | r2scan+rvv10 | 600 | Ag1Au1 | 17.096 | 60 | −68.33997 | −0.060 | 0.0000 |
| VASP | r2scan+rvv10 (spin) | 500 | Ag1Au1 | 17.096 | 120 | −68.32110 |  | 0.0000 |
| VASP | r2scan+rvv10 | 500 | Ag1Au1 | 17.096 | 120 | −68.32110 |  | 0.0000 |
| VASP | r2scan+rvv10 | 600 | Ag1Au1 | 17.096 | 275 | −68.34628 | −0.111 | 0.0000 |
| VASP | r2scan+rvv10 (spin) | 500 | Na1Cu1O2 | 11.529 | 36 | −30.13294 |  | 0.0152 |
| VASP | r2scan+rvv10 | 600 | Na1Cu1O2 | 11.053 | 36 | −30.13879 | −0.179 | 0.0189 |
| VASP | r2scan+rvv10 | 600 | Na1Cu1O2 | 11.053 | 164 | −30.13879 | −0.041 | 0.0183 |
| VASP | r2scan+rvv10 | 600 | Na1Cu1O2 | 11.053 | 134 | −30.13877 | −0.040 | 0.0180 |
| VASP | r2scan+rvv10 (spin) | 500 | Li16Ag10 | 16.644 | 4 | −255.78472 |  | 0.0268 |
| VASP | r2scan+rvv10 | 600 | Li16Ag10 | 16.288 | 4 | −256.07213 | 0.004 | 0.0158 |
| VASP | r2scan+rvv10 (spin) | 500 | Li16Ag10 | 16.288 | 8 | −255.66949 |  | 0.0608 |
| VASP | r2scan+rvv10 | 500 | Li16Ag10 | 16.288 | 8 | −255.66948 |  | 0.0631 |
| VASP | r2scan+rvv10 | 600 | Li16Ag10 | 16.288 | 10 | −255.95654 | 0.004 | 0.0564 |
| VASP | r2scan+rvv10 (spin) | 500 | Li3Au1 | 15.498 | 8 | −63.04954 |  | 0.0000 |
| VASP | r2scan+rvv10 | 600 | Li3Au1 | 15.122 | 10 | −63.08870 | 0.014 | 0.0000 |
| VASP | r2scan+rvv10 | 600 | Li3Au1 | 15.122 | 72 | −63.06380 | −0.080 | 0.0000 |
| VASP | r2scan+rvv10 (spin) | 500 | Cu7Li1 | 11.500 | 26 | −77.95691 |  | 0.1118 |
| VASP | r2scan+rvv10 | 600 | Cu7Li1 | 11.353 | 50 | −77.89188 | 0.093 | 0.0103 |
| VASP | r2scan+rvv10 (spin) | 500 | Cu7Li1 | 11.353 | 146 | −77.91966 |  | 0.0197 |
| VASP | r2scan+rvv10 | 500 | Cu7Li1 | 11.353 | 146 | −77.91966 |  | 0.0212 |
| VASP | r2scan+rvv10 | 600 | Cu7Li1 | 11.353 | 272 | −77.86855 | −0.115 | 0.0181 |
| VASP | r2scan+rvv10 (spin) | 500 | Li2O1 | 7.961 | 16 | −19.90133 |  | 0.0000 |
| VASP | r2scan+rvv10 | 600 | Li2O1 | 7.968 | 10 | −19.90801 | 0.002 | 0.0000 |
| VASP | r2scan+rvv10 | 600 | Li2O1 | 7.968 | 35 | −19.90823 | 0.003 | 0.0000 |
| VASP | r2scan+rvv10 (spin) | 500 | Li3Ag1 | 16.414 | 8 | −31.29044 |  | 0.0000 |
| VASP | r2scan+rvv10 | 600 | Li3Ag1 | 16.473 | 10 | −31.33049 | 0.012 | 0.0000 |
| VASP | r2scan+rvv10 | 600 | Li3Ag1 | 16.473 | 72 | −31.31293 | −0.032 | 0.0000 |
| VASP | r2scan+rvv10 (spin) | 500 | Li30Au8 | 16.214 | 3 | −528.86465 |  | 0.0640 |
| VASP | r2scan+rvv10 | 600 | Li30Au8 | 16.256 | 4 | −529.34625 | 0.000 | 0.0010 |
| VASP | r2scan+rvv10 | 600 | Li30Au8 | 16.256 | 10 | −529.28430 | −0.117 | 0.0257 |
| VASP | r2scan+rvv10 (spin) | 500 | Li3Cu13 | 11.547 | 12 | −148.78342 |  | 0.0950 |
| VASP | r2scan+rvv10 | 600 | Li3Cu13 | 11.429 | 12 | −149.18695 | 0.005 | 0.0124 |
| VASP | r2scan+rvv10 (spin) | 500 | Li3Cu13 | 11.429 | 36 | −149.23743 |  | 0.1001 |
| VASP | r2scan+rvv10 | 500 | Li3Cu13 | 11.429 | 36 | −149.23744 |  | 0.1010 |
| VASP | r2scan+rvv10 | 600 | Li3Cu13 | 11.429 | 55 | −149.15901 | −0.300 | 0.0647 |
| VASP | r2scan+rvv10 (spin) | 500 | Li16O8 | 7.962 | 12 | −159.20865 |  | 0.0279 |
| VASP | r2scan+rvv10 | 600 | Li16O8 | 7.965 | 8 | −159.26018 | −0.021 | 0.0316 |
| VASP | r2scan+rvv10 | 600 | Li16O8 | 7.965 | 27 | −159.26097 | −0.023 | 0.0314 |
| VASP | r2scan+rvv10 (spin) | 500 | Cu1 | 11.454 | 20 | −10.59247 |  | 0.0000 |
| VASP | r2scan+rvv10 | 600 | Cu1 | 11.268 | 72 | −10.54406 | −0.087 | 0.0000 |
| VASP | r2scan+rvv10 (spin) | 500 | Cu1 | 11.268 | 120 | −10.55269 |  | 0.0000 |
| VASP | r2scan+rvv10 | 500 | Cu1 | 11.268 | 120 | −10.55269 |  | 0.0000 |
| VASP | r2scan+rvv10 | 600 | Cu1 | 11.268 | 286 | −10.54507 | 0.047 | 0.0000 |
| VASP | r2scan+rvv10 (spin) | 500 | Na4 | 37.219 | 10 | −13.22443 |  | 0.0000 |
| VASP | r2scan+rvv10 | 600 | Na4 | 37.002 | 14 | −13.13524 | −0.003 | 0.0000 |
| VASP | r2scan+rvv10 | 600 | Na4 | 37.002 | 72 | −13.11468 | 0.024 | 0.0000 |
| VASP | r2scan+rvv10 (spin) | 500 | Li6Au2Ag2 | 15.642 | 12 | −163.82137 |  | 0.0758 |
| VASP | r2scan+rvv10 | 600 | Li6Au2Ag2 | 15.377 | 18 | −163.88803 | −0.021 | 0.0131 |
| VASP | r2scan+rvv10 (spin) | 500 | Li6Au2Ag2 | 15.377 | 50 | −163.78426 |  | 0.0546 |
| VASP | r2scan+rvv10 | 500 | Li6Au2Ag2 | 15.377 | 50 | −163.78426 |  | 0.0635 |
| VASP | r2scan+rvv10 | 600 | Li6Au2Ag2 | 15.377 | 94 | −163.86974 | 0.071 | 0.0459 |
| VASP | r2scan+rvv10 (spin) | 500 | Au4Li8 | 15.184 | 12 | −235.22812 |  | 0.0516 |
| VASP | r2scan+rvv10 | 600 | Au4Li8 | 14.967 | 16 | −235.32771 | 0.002 | 0.0212 |
| VASP | r2scan+rvv10 (spin) | 500 | Au4Li8 | 14.967 | 36 | −235.15783 |  | 0.0260 |
| VASP | r2scan+rvv10 | 500 | Au4Li8 | 14.967 | 36 | −235.15782 |  | 0.0258 |
| VASP | r2scan+rvv10 | 600 | Au4Li8 | 14.967 | 54 | −235.21170 | −0.127 | 0.0268 |
| VASP | r2scan+rvv10 (spin) | 500 | Li5Ag4Au1 | 15.484 | 9 | −146.92938 |  | 0.0698 |
| VASP | r2scan+rvv10 | 600 | Li5Ag4Au1 | 15.072 | 12 | −146.98897 | 0.016 | 0.0214 |
| VASP | r2scan+rvv10 (spin) | 500 | Li5Ag4Au1 | 15.072 | 28 | −146.81114 |  | 0.0783 |
| VASP | r2scan+rvv10 | 500 | Li5Ag4Au1 | 15.072 | 28 | −146.81114 |  | 0.0786 |
| VASP | r2scan+rvv10 | 600 | Li5Ag4Au1 | 15.072 | 45 | −146.95238 | 0.157 | 0.0411 |
| VASP | r2scan+rvv10 (spin) | 500 | Ag2Li2 | 15.945 | 12 | −46.17970 |  | 0.0000 |
| VASP | r2scan+rvv10 | 600 | Ag2Li2 | 15.832 | 21 | −46.16756 | −0.049 | 0.0000 |
| VASP | r2scan+rvv10 (spin) | 500 | Ag2Li2 | 15.832 | 48 | −46.18369 |  | 0.0000 |
| VASP | r2scan+rvv10 | 500 | Ag2Li2 | 15.832 | 48 | −46.18368 |  | 0.0000 |
| VASP | r2scan+rvv10 | 600 | Ag2Li2 | 15.832 | 180 | −46.22216 | −0.615 | 0.0000 |
| VASP | r2scan+rvv10 (spin) | 500 | Li5Au2 | 15.244 | 18 | −121.87519 |  | 0.0355 |
| VASP | r2scan+rvv10 | 600 | Li5Au2 | 15.053 | 23 | −121.94699 | −0.044 | 0.0092 |
| VASP | r2scan+rvv10 | 600 | Li5Au2 | 15.053 | 134 | −121.90434 | −0.083 | 0.0268 |
| VASP | r2scan+rvv10 (spin) | 500 | Li2Ag1Au1 | 15.154 | 8 | −77.73357 |  | 0.0000 |
| VASP | r2scan+rvv10 | 600 | Li2Ag1Au1 | 14.750 | 10 | −77.70349 | 0.022 | 0.0000 |
| VASP | r2scan+rvv10 (spin) | 500 | Li2Ag1Au1 | 14.750 | 22 | −77.71286 |  | 0.0000 |
| VASP | r2scan+rvv10 | 500 | Li2Ag1Au1 | 14.750 | 22 | −77.71286 |  | 0.0000 |
| VASP | r2scan+rvv10 | 600 | Li2Ag1Au1 | 14.750 | 72 | −77.70596 | 0.132 | 0.0000 |

Further known sources of error: the choice of spin order or orbital filling.
